# Powder patterns and thermal motion: Ba2AuF7, polymorph S19

DFT here is VASP in r²SCAN+rVV10.

The nominal charges in Ba2AuF7 are Ba +2, Au +3 and F -1.

Conventional cell of polymorph S19 at 300 K, from DFT's static cell and the learned potential's expansion by zero-point and thermal motion together
| Space group | a (Å) | b | c | α (°) | β | γ |
| --- | --- | --- | --- | --- | --- | --- |
| P-1 | 4.389 | 9.782 | 11.949 | 86.2 | 79.9 | 88.6 |

Its highest X-ray peaks from 2θ = 3.1° to 70°, simulated for a wavelength of 1.5406 Å and lines 0.12° wide, each given by the reflection that adds the most at its top, and how far the learned potential's own cell would shift that
| h k l | d (Å) | 2θ (°) | Peak's height (highest = 100) | Shift in 2θ (°) |
| --- | --- | --- | --- | --- |
| 0 1 3 | 3.713 | 23.94 | 100 | 0.22 |
| 1 1 −1 | 3.565 | 24.96 | 95 | −0.15 |
| 1 −1 2 | 3.489 | 25.51 | 86 | −0.05 |
| 0 3 0 | 3.253 | 27.39 | 76 | −0.11 |
| −1 2 1 | 3.033 | 29.43 | 48 | −0.12 |
| 0 2 −3 | 2.964 | 30.13 | 49 | 0.18 |

Mean square displacements in S19 at 300 K, in the learned potential (Å²)
| F | Ba | Au |
| --- | --- | --- |
| 0.0266 | 0.0144 | 0.0148 |

Limits and warnings
Texture, absorption, anomalous scattering and diffuse scattering are left out.
With the force constants interpolated between the supercell's own wave vectors, S19 has imaginary modes down to 0.39i THz, which are left out of any sum that meets them. At q = (−1/31, −3/31, 8/31) in the conventional cell's reciprocal axes, interpolation gives 0.39i THz, and a supercell that holds that wave vector gives 0.40 THz. So that mode is an artefact of the interpolation. False softness tends to overstate the atoms' thermal motion, and makes other values that hang on the lowest modes less sure.
In S19 57% of the rms force at 600 K isn't harmonic, so its values at that temperature and above are rough.
For Ba in S19 42% of the rms force isn't harmonic at 300 K, so that element's motion is rough from there.
No separate long-range electric term is added to the phonons, so the splitting of longitudinal from transverse optical modes is missing at Γ and rough near it.
